# A shear to the peak of the stress for F1-1: Lu9Nb2Tl

Its self-consistent runs, the preliminary ones and those for corrections included. Energies and band edges depend on the program, functional, cutoff and k-points. This build of our DFT code has its own zero of energy, so its totals and levels can't be compared with an earlier build's, and its gaps can differ too
| Program | Functional | Cutoff (eV) | Cell | Å³/atom | k-points | Energy (eV) | Pressure (GPa) | Largest force (eV/Å) |
| --- | --- | --- | --- | --- | --- | --- | --- | --- |
| Our DFT code | r2scan+rvv10 | 500 | Lu36Nb8Tl4 | 26.028 | 21 | −170.60838 | −0.002 | 0.0022 |
| Our DFT code | r2scan+rvv10 | 500 | Lu36Nb8Tl4 | 26.028 | 36 | −170.62337 | −0.012 | 0.0353 |
| Our DFT code | r2scan+rvv10 | 500 | Lu36Nb8Tl4 | 26.028 | 78 | −170.59878 | −0.015 | 0.0009 |
| Our DFT code | r2scan+rvv10 | 500 | Lu36Nb8Tl4 | 26.288 | 78 | −170.55788 | −0.546 | 0.0004 |
| Our DFT code | r2scan+rvv10 | 500 | Lu36Nb8Tl4 | 26.288 | 78 | −170.57197 | −0.520 | 0.0013 |
| Our DFT code | r2scan+rvv10 | 500 | Lu36Nb8Tl4 | 26.288 | 78 | −170.55377 | −0.544 | 0.0003 |
| Our DFT code | r2scan+rvv10 | 500 | Lu36Nb8Tl4 | 26.022 | 78 | −170.59957 | 0.002 | 0.0008 |
| Our DFT code | r2scan+rvv10 | 500 | Lu36Nb8Tl4 | 26.005 | 78 | −170.36975 | 0.063 | 0.0003 |
| Our DFT code | r2scan+rvv10 | 500 | Lu36Nb8Tl4 | 26.031 | 78 | −170.37464 | −0.004 | 0.0010 |
| Our DFT code | r2scan+rvv10 | 500 | Lu36Nb8Tl4 | 26.042 | 78 | −169.69122 | 0.046 | 0.0005 |
| Our DFT code | r2scan+rvv10 | 500 | Lu36Nb8Tl4 | 26.073 | 78 | −169.69106 | 0.002 | 0.0013 |
| Our DFT code | r2scan+rvv10 | 500 | Lu36Nb8Tl4 | 26.112 | 78 | −168.67408 | 0.027 | 0.0008 |
| Our DFT code | r2scan+rvv10 | 500 | Lu36Nb8Tl4 | 26.136 | 78 | −168.67459 | 0.006 | 0.0005 |
| Our DFT code | r2scan+rvv10 | 500 | Lu36Nb8Tl4 | 26.193 | 78 | −167.43185 | 0.063 | 0.0003 |
| Our DFT code | r2scan+rvv10 | 500 | Lu36Nb8Tl4 | 26.231 | 78 | −167.42973 | 0.009 | 0.0013 |
| Our DFT code | r2scan+rvv10 | 500 | Lu36Nb8Tl4 | 26.314 | 78 | −166.11889 | 0.192 | 0.0020 |
| Our DFT code | r2scan+rvv10 | 500 | Lu36Nb8Tl4 | 26.426 | 78 | −166.14948 | 0.020 | 0.0024 |
| Our DFT code | r2scan+rvv10 | 500 | Lu36Nb8Tl4 | 26.446 | 78 | −166.15084 | 0.002 | 0.0096 |
| Our DFT code | r2scan+rvv10 | 500 | Lu36Nb8Tl4 | 26.185 | 78 | −168.06952 | −0.017 | 0.0014 |
| Our DFT code | r2scan+rvv10 | 500 | Lu36Nb8Tl4 | 26.175 | 78 | −168.07123 | −0.000 | 0.0003 |
| Our DFT code | r2scan+rvv10 | 500 | Lu36Nb8Tl4 | 26.344 | 78 | −166.76775 | −0.014 | 0.0006 |
| Our DFT code | r2scan+rvv10 | 500 | Lu36Nb8Tl4 | 26.332 | 78 | −166.77277 | −0.003 | 0.0017 |
| Our DFT code | r2scan+rvv10 | 500 | Lu36Nb8Tl4 | 26.203 | 78 | −167.75376 | −0.009 | 0.0019 |
